# Phonons of LiNO3 in DFT: Li4MgN2O8

Calculated with VASP (r²SCAN+rVV10) and phonopy.

## The displacements

| Run | Atom | Displacement (Å) | Energy above the undisplaced cell (meV) | Restoring force over displacement (eV/Å²) | Electronic steps |
| --- | --- | --- | --- | --- | --- |
| 1 | Li 1 | −0.0083 0.0048 0.0176 | 2.33 | 2.381 | 11 |
| 2 | N 17 | −0.0083 0.0048 0.0176 | 9.58 | 39.124 | 11 |
| 3 | O 33 | −0.0200 0.0000 0.0000 | 6.69 | 24.276 | 11 |
| 4 | O 33 | −0.0083 0.0048 0.0176 | 4.75 | 14.728 | 11 |
| 5 | O 33 | 0.0200 0.0000 0.0000 | 6.73 | 25.219 | 11 |
| 6 | O 33 | 0.0083 −0.0048 −0.0176 | 4.65 | 14.583 | 11 |
| 7 | Li 1 | 0.0083 −0.0048 −0.0176 | 2.33 | 2.382 | 11 |
| 8 | N 17 | 0.0083 −0.0048 −0.0176 | 9.58 | 39.122 | 10 |

## The run that the report quotes

```
DAV:   4    -0.571882253215E+03   -0.14709E-01   -0.50637E-02   856   0.117E+00    0.505E-01
DAV:   5    -0.571879586806E+03    0.26664E-02   -0.86762E-03   872   0.515E-01    0.156E-01
DAV:   6    -0.571880371740E+03   -0.78493E-03   -0.29404E-03   872   0.176E-01    0.870E-02
DAV:   7    -0.571880839907E+03   -0.46817E-03   -0.28747E-04   856   0.866E-02    0.889E-03
DAV:   8    -0.571880845139E+03   -0.52328E-05   -0.20573E-05   624   0.150E-02    0.329E-03
DAV:   9    -0.571880870355E+03   -0.25216E-04   -0.15550E-06   440   0.680E-03    0.967E-04
DAV:  10    -0.571880868632E+03    0.17233E-05   -0.56243E-07   408   0.447E-03
   1 F= -.57188087E+03 E0= -.57188087E+03  d E =-.580564E-12
```

```
  FREE ENERGIE OF THE ION-ELECTRON SYSTEM (eV)
  ---------------------------------------------------
  free  energy   TOTEN  =      -571.88086863 eV

  energy  without entropy=     -571.88086863  energy(sigma->0) =     -571.88086863
 POSITION                                       TOTAL-FORCE (eV/Angst)
 -----------------------------------------------------------------------------------
     -6.97233     -4.02548      7.40424         0.015499     -0.009271     -0.007461
     -9.29644     -0.00000      7.40424        -0.009394     -0.009530      0.009527
     -4.64822     -0.00000      7.40424         0.001695     -0.000609      0.000451
     -2.32411     -4.02548      7.40424         0.001255      0.002365      0.001280
     -4.64822     -5.36730      2.46808        -0.001710      0.001373     -0.002839
     -6.97233     -1.34183      2.46808         0.000402     -0.001347     -0.000342
     -2.32411     -1.34183      2.46808        -0.000482      0.000370     -0.000659
      0.00000     -5.36730      2.46808         0.001378     -0.000078     -0.000001
     -2.32411     -4.02548      0.00000         0.003604      0.012727      0.009385
     -4.64822      0.00000      0.00000         0.001344     -0.001149      0.000383
      0.00000      0.00000      0.00000        -0.001429     -0.002062      0.001049
      2.32411     -4.02548      0.00000         0.015189     -0.008615     -0.007442
     -4.64822     -2.68365      4.93616         0.001417      0.000328     -0.000325
     -6.97233      1.34183      4.93616        -0.000579      0.000234     -0.000678
     -2.32411      1.34183      4.93616         0.000773     -0.001185      0.000021
      0.00000     -2.68365      4.93616        -0.002108      0.000812     -0.002880
     -9.28816     -2.68843      8.62071        -0.638075      0.353145      0.494167
    -11.62054      1.34182      8.63828         0.008280     -0.012119     -0.000209
     -6.97233      1.34182      8.63828         0.001859     -0.001300     -0.000092
     -4.64822     -2.68365      8.63828         0.014286     -0.001569     -0.000177
     -6.97233     -4.02548      3.70212         0.001684     -0.001300     -0.000531
     -9.29644     -0.00000      3.70212        -0.003092     -0.000136      0.000094
     -4.64822     -0.00000      3.70212         0.002516     -0.001778     -0.000077
     -2.32411     -4.02548      3.70212        -0.001715      0.002235      0.000095
     -6.97233     -1.34183      6.17020         0.005553      0.007095     -0.003435
     -4.64822     -5.36730      6.17020         0.001942     -0.000777      0.000009
      0.00000     -5.36730      6.17020        -0.007887     -0.011051     -0.000297
     -2.32411     -1.34183      6.17020         0.009828      0.000646      0.001108
     -4.64822     -2.68365      1.23404        -0.002865     -0.007611     -0.003382
     -2.32411     -6.70913      1.23404         0.004630     -0.008148      0.001147
      2.32411     -6.70913      1.23404         0.005725      0.012454     -0.000310
      0.00000     -2.68365      1.23404         0.001892     -0.000729     -0.000011
     -9.92176     -1.60056      8.63828         0.207133     -0.213007     -0.164698
     -7.59765     -5.62604      8.63828        -0.004911      0.008053     -0.000222
     -2.94943     -5.62604      8.63828         0.000733     -0.000499      0.000370
     -5.27354     -1.60056      8.63828        -0.006179      0.001381      0.000925
     -7.59765     -2.94239      3.70212        -0.000732      0.000187      0.000642
     -5.27354     -6.96787      3.70212         0.000778     -0.001250     -0.000023
     -0.62532     -6.96787      3.70212        -0.001057      0.000584      0.000168
     -2.94943     -2.94239      3.70212         0.000815     -0.002114      0.000027
     -8.04580     -2.68365      8.63828         0.309977     -0.072705     -0.157250
    -10.36990      1.34182      8.63828        -0.004779      0.004112      0.001047
     -5.72169      1.34182      8.63828         0.000283     -0.001132      0.000379
     -3.39758     -2.68365      8.63828        -0.009875     -0.000404     -0.000099
     -5.72169     -4.02548      3.70212        -0.001043     -0.000081      0.000690
     -8.04580     -0.00000      3.70212         0.001745     -0.000292      0.000088
     -3.39758     -0.00000      3.70212        -0.001535     -0.000020      0.000206
     -1.07347     -4.02548      3.70212         0.000962     -0.000694      0.000021
     -7.59765      0.25874      8.63828         0.000170      0.000846     -0.000308
     -5.27354     -3.76674      8.63828        -0.005764     -0.001707      0.000000
     -0.62532     -3.76674      8.63828         0.096662     -0.053598     -0.152119
     -2.94943      0.25874      8.63828        -0.000622      0.007326      0.000079
     -5.27354     -1.08309      3.70212        -0.000231      0.001116      0.000150
     -2.94943     -5.10856      3.70212         0.000417     -0.000097      0.000092
      1.69879     -5.10856      3.70212        -0.000061      0.001025      0.000348
     -0.62532     -1.08309      3.70212         0.001148      0.001185      0.000058
     -6.34701     -2.42491      6.17020        -0.000797     -0.002081      0.001961
     -8.67112      1.60056      6.17020        -0.000239      0.001915     -0.000658
     -4.02290      1.60056      6.17020        -0.000734      0.005240     -0.000216
     -1.69879     -2.42491      6.17020        -0.004008      0.001807     -0.007008
     -4.02290     -3.76674      1.23404         0.001708      0.001262      0.000287
     -6.34701      0.25874      1.23404        -0.001885      0.004567      0.001258
     -1.69879      0.25874      1.23404         0.001674     -0.004609     -0.001339
      0.62532     -3.76674      1.23404        -0.001294      0.001535      0.000359
     -8.22297     -1.34183      6.17020         0.000331     -0.001469      0.000191
     -5.89886     -5.36730      6.17020        -0.001437      0.001011      0.000326
     -1.25064     -5.36730      6.17020         0.005520      0.001520     -0.001392
     -3.57475     -1.34183      6.17020        -0.004444     -0.000030      0.001235
     -5.89886     -2.68365      1.23404         0.001855      0.002260      0.001771
     -3.57475     -6.70913      1.23404        -0.002884      0.003169     -0.006988
      1.07347     -6.70913      1.23404        -0.004232     -0.001288     -0.000238
     -1.25064     -2.68365      1.23404        -0.001173     -0.000101     -0.000687
     -8.67112     -4.28422      6.17020         0.005224      0.004857      0.000614
    -10.99522     -0.25874      6.17020        -0.003508     -0.002630     -0.003676
     -6.34701     -0.25874      6.17020        -0.002042     -0.003612     -0.000622
     -4.02290     -4.28422      6.17020        -0.000787     -0.000831      0.000107
     -6.34701     -5.62604      1.23404        -0.002516     -0.008268      0.000688
     -8.67112     -1.60056      1.23404        -0.000569     -0.000488      0.000104
     -4.02290     -1.60056      1.23404         0.001155      0.001919     -0.000604
     -1.69879     -5.62604      1.23404        -0.000366      0.002706     -0.003614
 -----------------------------------------------------------------------------------
    total drift:                                0.000053      0.000020      0.000143
```

## Frequencies at the wave vectors that the supercell holds, in THz

(0.000, 0.000, 0.500): 3.01 3.01 3.01 3.01 5.17 5.17 6.39 6.39 6.43 6.43 6.43 6.43 9.65 9.65 9.65 9.65 11.41 11.41 22.46 22.46 22.46 22.46 25.21 25.21 32.94 32.94 41.65 41.65 41.65 41.65

(0.000, 0.500, 0.000): 3.56 3.56 4.19 4.19 5.77 5.77 6.30 6.30 6.44 6.44 7.53 7.53 8.30 8.30 9.44 9.44 10.93 10.93 22.14 22.14 22.31 22.31 25.14 25.14 32.89 32.89 42.27 42.27 43.91 43.91

(0.500, 0.000, 0.000): 3.83 4.17 4.62 5.01 5.23 5.61 5.70 5.74 6.31 6.64 7.61 7.63 7.90 8.48 9.06 9.70 9.86 13.12 22.10 22.17 22.30 22.34 25.12 25.15 32.87 32.91 41.19 42.19 43.53 44.33

Further known sources of error: the PAW files or their frozen cores; the phonons' missing dipole–dipole term.
